# More states and competing phases in DFT: Cs2SrRhCl7

DFT here is VASP in r²SCAN+rVV10.

S2, as DFT relaxed it:
P1; a 7.277, b 13.512, c 13.718, α 75.6, β 89.9, γ 90.0
Cs 0.243 0.140 0.003
Cs 0.744 0.891 0.991
Cs 0.746 0.988 0.620
Cs 0.240 0.044 0.374
Cs 0.244 0.638 0.014
Cs 0.742 0.394 0.980
Cs 0.741 0.522 0.620
Cs 0.245 0.506 0.375
Sr 0.743 0.299 0.329
Sr 0.246 0.732 0.664
Sr 0.746 0.815 0.334
Sr 0.243 0.216 0.661
Rh 0.741 0.088 0.191
Rh 0.245 0.943 0.802
Rh 0.745 0.579 0.204
Rh 0.241 0.452 0.791
Cl 0.741 0.135 0.016
Cl 0.512 0.210 0.193
Cl 0.741 0.042 0.370
Cl 0.016 0.821 0.801
Cl 0.512 0.964 0.193
Cl 0.245 0.897 0.978
Cl 0.014 0.066 0.802
Cl 0.475 0.821 0.801
Cl 0.973 0.966 0.192
Cl 0.485 0.254 0.492
Cl 0.971 0.210 0.193
Cl 0.475 0.067 0.802
Cl 0.011 0.790 0.492
Cl 0.246 0.989 0.624
Cl 0.745 0.637 0.028
Cl 0.517 0.699 0.218
Cl 0.745 0.512 0.381
Cl 0.014 0.332 0.777
Cl 0.517 0.459 0.191
Cl 0.240 0.395 0.966
Cl 0.015 0.573 0.802
Cl 0.469 0.331 0.778
Cl 0.971 0.459 0.191
Cl 0.242 0.519 0.614
Cl 0.973 0.699 0.218
Cl 0.469 0.572 0.804
Cl 0.995 0.244 0.494
Cl 0.522 0.776 0.511
Cs has 8 to 12 Cl at 3.31–3.95 Å; Sr has 7 or 8 Cl at 2.86–3.38 Å; Rh has 6 Cl at 2.33–2.37 Å.

The relaxation of S2 on the coarser k-mesh, printed by the script:
step   energy/eV  volume/Å³  force/(eV/Å)  pressure/GPa  cycles
   1  -629.73447    1287.55        0.1507         0.679       9
   2  -629.74926   1313.464        0.1442           0.3      13
   3    -629.776   1306.459        0.0093         0.062      11

VASP's OSZICAR for S2, on the final 3×2×2 k-mesh:
       N       E                     dE             d eps       ncg     rms          rms(c)
DAV:   1    -0.629845293491E+03   -0.62985E+03   -0.10338E+01  4340   0.947E+00    0.182E+01
DAV:   2    -0.629854102173E+03   -0.88087E-02   -0.52754E-01  6170   0.320E+00    0.986E+00
DAV:   3    -0.629856235889E+03   -0.21337E-02   -0.18684E-01  5530   0.176E+00    0.128E+00
DAV:   4    -0.629848682106E+03    0.75538E-02   -0.53761E-02  5650   0.126E+00    0.555E-01
DAV:   5    -0.629848383659E+03    0.29845E-03   -0.70684E-03  5770   0.339E-01    0.462E-01
DAV:   6    -0.629848423425E+03   -0.39766E-04   -0.11946E-03  5760   0.830E-02    0.352E-01
DAV:   7    -0.629848476166E+03   -0.52741E-04   -0.88389E-05  4630   0.340E-02    0.164E-01
DAV:   8    -0.629848498460E+03   -0.22294E-04   -0.10673E-04  4660   0.356E-02    0.317E-02
DAV:   9    -0.629848500860E+03   -0.23998E-05   -0.29900E-05  3560   0.152E-02
   1 F= -.62984850E+03 E0= -.62984850E+03  d E =-.799820E-19

S3, as DFT relaxed it:
P1; a 6.751, b 7.221, c 26.458, α 86.7, β 89.6, γ 89.9
Cs 0.263 0.814 0.492
Cs 0.257 0.200 0.006
Cs 0.262 0.171 0.188
Cs 0.260 0.842 0.310
Cs 0.760 0.707 0.996
Cs 0.761 0.309 0.502
Cs 0.769 0.269 0.686
Cs 0.750 0.743 0.812
Sr 0.770 0.373 0.328
Sr 0.751 0.640 0.170
Sr 0.265 0.249 0.831
Sr 0.255 0.784 0.667
Rh 0.259 0.334 0.396
Rh 0.262 0.679 0.102
Rh 0.755 0.227 0.900
Rh 0.765 0.790 0.598
Cl 0.263 0.307 0.485
Cl 0.014 0.565 0.400
Cl 0.248 0.361 0.306
Cl 0.507 0.448 0.098
Cl 0.505 0.564 0.397
Cl 0.258 0.707 0.013
Cl 0.511 0.907 0.103
Cl 0.016 0.449 0.101
Cl 0.510 0.109 0.392
Cl 0.764 0.741 0.273
Cl 0.010 0.107 0.395
Cl 0.011 0.904 0.106
Cl 0.274 0.652 0.192
Cl 0.757 0.273 0.224
Cl 0.759 0.204 0.988
Cl 0.508 0.457 0.902
Cl 0.744 0.249 0.810
Cl 0.011 0.021 0.596
Cl 0.002 0.456 0.899
Cl 0.761 0.806 0.510
Cl 0.517 0.020 0.599
Cl 0.013 0.561 0.598
Cl 0.004 0.999 0.897
Cl 0.260 0.572 0.762
Cl 0.507 0.997 0.900
Cl 0.516 0.562 0.601
Cl 0.260 0.077 0.736
Cl 0.775 0.774 0.688
Cs has 9 or 12 Cl at 3.29–3.90 Å; Sr has 7 Cl at 2.87–3.29 Å; Rh has 6 Cl at 2.33–2.38 Å.

The relaxation of S3 on the coarser k-mesh, printed by the script:
step   energy/eV  volume/Å³  force/(eV/Å)  pressure/GPa  cycles
   1  -629.69484   1268.709        0.1475         0.697      12
   2  -629.70893   1294.246        0.1415         0.314      14
   3  -629.73649   1287.504        0.0088         0.054      12

VASP's OSZICAR for S3, on the final 4×3×1 k-mesh:
       N       E                     dE             d eps       ncg     rms          rms(c)
DAV:   1    -0.630118685407E+03   -0.63012E+03   -0.12966E+01  4250   0.123E+01    0.202E+01
DAV:   2    -0.629869866521E+03    0.24882E+00   -0.19500E+00  5220   0.818E+00    0.101E+01
DAV:   3    -0.629891973399E+03   -0.22107E-01   -0.90229E-01  5190   0.530E+00    0.334E+00
DAV:   4    -0.629802330334E+03    0.89643E-01   -0.22277E-01  5060   0.308E+00    0.726E-01
DAV:   5    -0.629809165479E+03   -0.68351E-02   -0.70671E-02  4750   0.555E-01    0.857E-01
DAV:   6    -0.629808816203E+03    0.34928E-03   -0.44095E-03  5400   0.209E-01    0.801E-01
DAV:   7    -0.629808678693E+03    0.13751E-03   -0.38859E-04  4870   0.764E-02    0.483E-01
DAV:   8    -0.629808426388E+03    0.25231E-03   -0.90990E-04  4840   0.108E-01    0.180E-01
DAV:   9    -0.629808426852E+03   -0.46437E-06   -0.13777E-04  4100   0.296E-02    0.164E-01
DAV:  10    -0.629808433980E+03   -0.71283E-05   -0.54124E-06  2330   0.113E-02
   1 F= -.62980843E+03 E0= -.62980843E+03  d E =-.291889E-23

S6, as DFT relaxed it:
P1; a 7.187, b 13.533, c 13.640, α 103.8, β 92.8, γ 90.0
Cs 0.762 0.871 0.011
Cs 0.258 0.118 0.994
Cs 0.225 0.019 0.627
Cs 0.794 0.954 0.375
Cs 0.757 0.370 0.008
Cs 0.254 0.616 0.988
Cs 0.220 0.526 0.625
Cs 0.789 0.474 0.374
Sr 0.277 0.698 0.336
Sr 0.685 0.286 0.656
Sr 0.332 0.200 0.344
Sr 0.754 0.791 0.664
Rh 0.281 0.920 0.201
Rh 0.740 0.067 0.800
Rh 0.277 0.421 0.201
Rh 0.735 0.565 0.797
Cl 0.260 0.876 0.025
Cl 0.505 0.793 0.201
Cl 0.304 0.968 0.381
Cl 0.959 0.192 0.790
Cl 0.517 0.040 0.198
Cl 0.759 0.114 0.976
Cl 0.978 0.948 0.805
Cl 0.504 0.187 0.798
Cl 0.058 0.048 0.207
Cl 0.594 0.733 0.467
Cl 0.047 0.798 0.203
Cl 0.516 0.941 0.802
Cl 0.715 0.511 0.618
Cl 0.720 0.016 0.620
Cl 0.254 0.373 0.025
Cl 0.512 0.300 0.203
Cl 0.299 0.473 0.381
Cl 0.970 0.686 0.795
Cl 0.502 0.545 0.194
Cl 0.753 0.612 0.973
Cl 0.957 0.438 0.797
Cl 0.513 0.692 0.791
Cl 0.041 0.542 0.197
Cl 0.725 0.226 0.440
Cl 0.057 0.296 0.214
Cl 0.499 0.446 0.803
Cl 0.076 0.752 0.526
Cl 0.292 0.258 0.560
Cs has 9 or 12 Cl at 3.31–3.81 Å; Sr has 7 Cl at 2.79–3.30 Å; Rh has 6 Cl at 2.33–2.38 Å.

The relaxation of S6 on the coarser k-mesh, printed by the script:
step   energy/eV  volume/Å³  force/(eV/Å)  pressure/GPa  cycles
   1  -629.45178   1268.705        0.1471         0.673      10
   2   -629.4632   1294.239        0.1425         0.316      13
   3  -629.49249   1286.579        0.0095         0.042      14

VASP's OSZICAR for S6, on the final 3×2×2 k-mesh:
       N       E                     dE             d eps       ncg     rms          rms(c)
DAV:   1    -0.629568065594E+03   -0.62957E+03   -0.10552E+01  4330   0.939E+00    0.174E+01
DAV:   2    -0.629574159566E+03   -0.60940E-02   -0.53554E-01  6230   0.333E+00    0.942E+00
DAV:   3    -0.629579573676E+03   -0.54141E-02   -0.19413E-01  5580   0.196E+00    0.146E+00
DAV:   4    -0.629569326266E+03    0.10247E-01   -0.58743E-02  5680   0.137E+00    0.515E-01
DAV:   5    -0.629569267354E+03    0.58912E-04   -0.80373E-03  5660   0.331E-01    0.442E-01
DAV:   6    -0.629569275478E+03   -0.81236E-05   -0.11376E-03  5780   0.844E-02    0.371E-01
DAV:   7    -0.629569331268E+03   -0.55790E-04   -0.86497E-05  4440   0.316E-02    0.209E-01
DAV:   8    -0.629569347024E+03   -0.15756E-04   -0.17253E-04  5210   0.425E-02    0.427E-02
DAV:   9    -0.629569349109E+03   -0.20845E-05   -0.31232E-05  3480   0.150E-02
   1 F= -.62956935E+03 E0= -.62956935E+03  d E =-.380051E-22

S14, as DFT relaxed it:
P-1; a 6.744, b 8.370, c 12.762, α 81.7, β 89.6, γ 66.8
Cs 2i 0.354 0.286 0.478
Cs 2i 0.838 0.328 0.117
Sr 2i 0.427 0.118 0.834
Rh 2i 0.092 0.807 0.299
Cl 2i 0.388 0.235 0.038
Cl 2i 0.143 0.728 0.483
Cl 2i 0.560 0.400 0.725
Cl 2i 0.231 0.023 0.308
Cl 2i 0.968 0.116 0.886
Cl 2i 0.254 0.978 0.680
Cl 2i 0.949 0.594 0.289
Cs has 9 or 11 Cl at 3.39–3.85 Å; Sr has 7 Cl at 2.88–3.17 Å; Rh has 6 Cl at 2.34–2.36 Å.

The relaxation of S14 on the coarser k-mesh, printed by the script:
step   energy/eV  volume/Å³  force/(eV/Å)  pressure/GPa  cycles
   1  -314.51261    646.521        0.1491          0.66      10
   2   -314.5157    659.532        0.1441         0.306      13
   3  -314.53241    654.241        0.0075         0.049      14

VASP's OSZICAR for S14, on the final 4×3×2 k-mesh:
       N       E                     dE             d eps       ncg     rms          rms(c)
DAV:   1    -0.314716112402E+03   -0.31472E+03   -0.49262E+00  4115   0.116E+01    0.118E+01
DAV:   2    -0.314572229233E+03    0.14388E+00   -0.90790E-01  5570   0.739E+00    0.723E+00
DAV:   3    -0.314592592416E+03   -0.20363E-01   -0.29886E-01  5260   0.479E+00    0.288E+00
DAV:   4    -0.314557846502E+03    0.34746E-01   -0.97711E-02  5570   0.244E+00    0.339E-01
DAV:   5    -0.314559883056E+03   -0.20366E-02   -0.22850E-02  5010   0.458E-01    0.419E-01
DAV:   6    -0.314559775319E+03    0.10774E-03   -0.11813E-03  5570   0.170E-01    0.338E-01
DAV:   7    -0.314559755774E+03    0.19544E-04   -0.20498E-04  5625   0.659E-02    0.959E-02
DAV:   8    -0.314559765232E+03   -0.94574E-05   -0.70795E-05  5070   0.380E-02    0.238E-02
DAV:   9    -0.314559765053E+03    0.17834E-06   -0.75461E-06  2895   0.122E-02
   1 F= -.31455977E+03 E0= -.31455977E+03  d E =-.244922E-60

S17, as DFT relaxed it:
P-1; a 6.778, b 9.229, c 11.355, α 86.8, β 89.5, γ 68.5
Cs 2i 0.150 0.707 0.056
Cs 2i 0.367 0.261 0.677
Sr 2i 0.912 0.148 0.340
Rh 2i 0.393 0.226 0.195
Cl 2i 0.329 0.323 0.997
Cl 2i 0.238 0.042 0.161
Cl 2i 0.466 0.128 0.392
Cl 2i 0.939 0.597 0.749
Cl 2i 0.724 0.042 0.146
Cl 2i 0.450 0.591 0.769
Cl 2i 0.089 0.815 0.410
Cs has 9 or 10 Cl at 3.40–3.82 Å; Sr has 7 Cl at 2.88–3.14 Å; Rh has 6 Cl at 2.35–2.36 Å.

The relaxation of S17 on the coarser k-mesh, printed by the script:
step   energy/eV  volume/Å³  force/(eV/Å)  pressure/GPa  cycles
   1  -314.42826      649.2        0.1407         0.699      10
   2  -314.44054    662.268        0.1391         0.289      14
   3  -314.45962    659.889        0.0263         0.061      13

VASP's OSZICAR for S17, on the final 4×3×2 k-mesh:
       N       E                     dE             d eps       ncg     rms          rms(c)
DAV:   1    -0.314621490657E+03   -0.31462E+03   -0.48500E+00  4090   0.109E+01    0.119E+01
DAV:   2    -0.314525201233E+03    0.96289E-01   -0.76535E-01  5620   0.641E+00    0.738E+00
DAV:   3    -0.314547864809E+03   -0.22664E-01   -0.26696E-01  5485   0.437E+00    0.263E+00
DAV:   4    -0.314513715673E+03    0.34149E-01   -0.96600E-02  5620   0.239E+00    0.358E-01
DAV:   5    -0.314515611399E+03   -0.18957E-02   -0.21359E-02  4670   0.439E-01    0.404E-01
DAV:   6    -0.314515514871E+03    0.96527E-04   -0.14439E-03  5460   0.183E-01    0.315E-01
DAV:   7    -0.314515521167E+03   -0.62955E-05   -0.14053E-04  5225   0.475E-02    0.192E-01
DAV:   8    -0.314515534012E+03   -0.12845E-04   -0.20873E-04  4680   0.816E-02    0.106E-01
DAV:   9    -0.314515538261E+03   -0.42494E-05   -0.37499E-05  4325   0.276E-02
   1 F= -.31451554E+03 E0= -.31451554E+03  d E =-.123296E-11

S33, as DFT relaxed it:
P1; a 9.451, b 9.903, c 13.719, α 82.8, β 80.4, γ 90.0
Cs 0.659 0.432 0.870
Cs 0.839 0.570 0.128
Cs 0.247 0.000 0.502
Cs 0.250 0.500 0.500
Cs 0.340 0.568 0.130
Cs 0.748 0.500 0.501
Cs 0.751 0.000 0.499
Cs 0.160 0.431 0.873
Sr 0.829 0.064 0.151
Sr 0.663 0.937 0.838
Sr 0.169 0.936 0.849
Sr 0.335 0.063 0.163
Rh 0.951 0.721 0.701
Rh 0.047 0.279 0.299
Rh 0.449 0.204 0.702
Rh 0.550 0.796 0.298
Cl 0.551 0.559 0.298
Cl 0.406 0.147 0.884
Cl 0.995 0.746 0.528
Cl 0.122 0.915 0.069
Cl 0.800 0.276 0.294
Cl 0.953 0.484 0.700
Cl 0.046 0.516 0.301
Cl 0.198 0.724 0.706
Cl 0.509 0.757 0.471
Cl 0.876 0.085 0.931
Cl 0.703 0.724 0.700
Cl 0.094 0.292 0.119
Cl 0.799 0.801 0.293
Cl 0.952 0.958 0.700
Cl 0.046 0.042 0.300
Cl 0.905 0.708 0.882
Cl 0.490 0.243 0.530
Cl 0.587 0.251 0.092
Cl 0.301 0.799 0.298
Cl 0.450 0.969 0.695
Cl 0.548 0.031 0.305
Cl 0.697 0.201 0.703
Cl 0.004 0.254 0.472
Cl 0.411 0.749 0.908
Cl 0.199 0.199 0.708
Cl 0.592 0.853 0.116
Cl 0.295 0.276 0.300
Cl 0.448 0.441 0.702
Cs has 7 or 12 Cl at 3.28–3.83 Å; Sr has 8 or 9 Cl at 2.96–3.31 Å; Rh has 6 Cl at 2.32–2.45 Å.

The relaxation of S33 on the coarser k-mesh, printed by the script:
step   energy/eV  volume/Å³  force/(eV/Å)  pressure/GPa  cycles
   1  -629.02296   1243.247        0.1544         0.673      10
   2  -629.02673   1268.266        0.1525         0.322      13
   3   -629.0663   1255.802        0.0147         0.068      12

VASP's OSZICAR for S33, on the final 3×3×2 k-mesh:
       N       E                     dE             d eps       ncg     rms          rms(c)
DAV:   1    -0.629231963517E+03   -0.62923E+03   -0.12070E+01  6255   0.108E+01    0.178E+01
DAV:   2    -0.629106918827E+03    0.12504E+00   -0.12030E+00  7710   0.645E+00    0.881E+00
DAV:   3    -0.629118243566E+03   -0.11325E-01   -0.52518E-01  7320   0.414E+00    0.300E+00
DAV:   4    -0.629068760408E+03    0.49483E-01   -0.13792E-01  7095   0.243E+00    0.584E-01
DAV:   5    -0.629072651296E+03   -0.38909E-02   -0.40779E-02  6495   0.425E-01    0.611E-01
DAV:   6    -0.629072346219E+03    0.30508E-03   -0.28956E-03  7620   0.186E-01    0.546E-01
DAV:   7    -0.629072349630E+03   -0.34108E-05   -0.23300E-04  7215   0.485E-02    0.326E-01
DAV:   8    -0.629072253324E+03    0.96307E-04   -0.38067E-04  6990   0.799E-02    0.102E-01
DAV:   9    -0.629072253413E+03   -0.88847E-07   -0.58218E-05  4860   0.202E-02
   1 F= -.62907225E+03 E0= -.62907225E+03  d E =-.192769E-35

S93, as DFT relaxed it:
P1; a 6.749, b 7.529, c 26.679, α 98.0, β 91.0, γ 90.1
Cs 0.722 0.124 0.497
Cs 0.754 0.877 0.008
Cs 0.191 0.043 0.342
Cs 0.732 0.966 0.196
Cs 0.249 0.367 0.995
Cs 0.226 0.628 0.515
Cs 0.216 0.721 0.689
Cs 0.259 0.286 0.818
Sr 0.225 0.542 0.334
Sr 0.265 0.454 0.164
Sr 0.736 0.779 0.834
Sr 0.740 0.199 0.673
Rh 0.743 0.578 0.405
Rh 0.745 0.422 0.101
Rh 0.253 0.822 0.902
Rh 0.223 0.174 0.604
Cl 0.715 0.614 0.494
Cl 0.990 0.367 0.412
Cl 0.786 0.543 0.316
Cl 0.503 0.647 0.098
Cl 0.500 0.351 0.396
Cl 0.753 0.377 0.013
Cl 0.502 0.194 0.099
Cl 0.989 0.648 0.105
Cl 0.497 0.794 0.399
Cl 0.250 0.258 0.248
Cl 0.989 0.797 0.414
Cl 0.988 0.200 0.105
Cl 0.727 0.466 0.191
Cl 0.261 0.739 0.247
Cl 0.249 0.872 0.990
Cl 0.498 0.602 0.906
Cl 0.264 0.772 0.813
Cl 0.976 0.951 0.601
Cl 0.006 0.601 0.901
Cl 0.228 0.137 0.516
Cl 0.470 0.955 0.605
Cl 0.976 0.394 0.604
Cl 0.005 0.040 0.898
Cl 0.739 0.449 0.765
Cl 0.500 0.044 0.903
Cl 0.472 0.396 0.609
Cl 0.739 0.935 0.741
Cl 0.212 0.212 0.694
Cs has 6 to 12 Cl at 3.18–4.25 Å; Sr has 7 Cl at 2.85–3.22 Å; Rh has 6 Cl at 2.32–2.37 Å.

The relaxation of S93 on the coarser k-mesh, printed by the script:
step   energy/eV  volume/Å³  force/(eV/Å)  pressure/GPa  cycles
   1  -628.60775   1326.597        0.1658         0.639      13
   2  -628.61317   1353.293         0.173           0.3      14
   3  -628.64771   1342.283        0.0243         0.055      14

VASP's OSZICAR for S93, on the final 4×3×1 k-mesh:
       N       E                     dE             d eps       ncg     rms          rms(c)
DAV:   1    -0.628834490200E+03   -0.62883E+03   -0.11704E+01  4070   0.111E+01    0.196E+01
DAV:   2    -0.628734948695E+03    0.99542E-01   -0.11531E+00  5200   0.571E+00    0.102E+01
DAV:   3    -0.628753554991E+03   -0.18606E-01   -0.59239E-01  5280   0.409E+00    0.267E+00
DAV:   4    -0.628696712491E+03    0.56842E-01   -0.17968E-01  5050   0.261E+00    0.671E-01
DAV:   5    -0.628699765320E+03   -0.30528E-02   -0.40793E-02  4440   0.455E-01    0.714E-01
DAV:   6    -0.628699532691E+03    0.23263E-03   -0.35993E-03  5270   0.180E-01    0.632E-01
DAV:   7    -0.628699488569E+03    0.44122E-04   -0.48020E-04  4970   0.829E-02    0.313E-01
DAV:   8    -0.628699345526E+03    0.14304E-03   -0.77637E-04  4540   0.884E-02    0.120E-01
DAV:   9    -0.628699351646E+03   -0.61205E-05   -0.16151E-04  4390   0.348E-02    0.116E-01
DAV:  10    -0.628699351043E+03    0.60274E-06   -0.61256E-06  2390   0.110E-02
   1 F= -.62869935E+03 E0= -.62869935E+03  d E =-.229637E-16
